# A comparison of methods: Ca2Hf3Se8S24 (part 1 of 2)

The nominal charges in Ca2Hf3Se8S24 are Ca +2, Hf +4, Se +4 and S -2.

VASP's OUTCAR for polymorph S4, relaxed in r2SCAN+D3(BJ)
  FREE ENERGIE OF THE ION-ELECTRON SYSTEM (eV)
  ---------------------------------------------------
  free  energy   TOTEN  =      -501.60994819 eV
  energy  without entropy=     -501.60994819  energy(sigma->0) =     -501.60994819
 Edisp (eV)   -4.65842
  in kB      -0.33893    -0.44544    -0.22406    -0.03265     0.00697    -0.04043
  external pressure =       -0.34 kB  Pullay stress =        0.00 kB
 VOLUME and BASIS-vectors are now :
 -----------------------------------------------------------------------------
  energy-cutoff  :      600.00
  volume of cell :      983.53
      direct lattice vectors                 reciprocal lattice vectors
     8.205061619  0.007282473 -0.005573545     0.121902880 -0.034655668 -0.005694891
     2.375399757  8.356852663 -0.007768228    -0.000127570  0.119669311 -0.031439916
     1.741903725  3.770204090 14.343406786     0.000047300  0.000051345  0.069699203
  length of vectors
     8.205066744  8.687897949 14.932581348     0.126861181  0.123730467  0.069699238

VASP's OUTCAR for polymorph S4, relaxed in r2SCAN+D4
  FREE ENERGIE OF THE ION-ELECTRON SYSTEM (eV)
  ---------------------------------------------------
  free  energy   TOTEN  =      -500.67245276 eV
  energy  without entropy=     -500.67245276  energy(sigma->0) =     -500.67245276
  Edisp (eV):   -3.66102
  in kB      -0.36642    -0.52638    -0.31605    -0.00390     0.01000    -0.03926
  external pressure =       -0.40 kB  Pullay stress =        0.00 kB
 VOLUME and BASIS-vectors are now :
 -----------------------------------------------------------------------------
  energy-cutoff  :      600.00
  volume of cell :      998.15
      direct lattice vectors                 reciprocal lattice vectors
     8.235926786  0.008616599 -0.007125912     0.121450428 -0.034513756 -0.005691437
     2.385666512  8.398436609 -0.021324798    -0.000151413  0.119033914 -0.031064166
     1.746383568  3.766648222 14.424802536     0.000059773  0.000158923  0.069276304
  length of vectors
     8.235934376  8.730727171 15.010410474     0.126387493  0.123020641  0.069276512

VASP's OUTCAR for polymorph S4, relaxed in r2SCAN+rVV10
  FREE ENERGIE OF THE ION-ELECTRON SYSTEM (eV)
  ---------------------------------------------------
  free  energy   TOTEN  =      -489.65374634 eV
  energy  without entropy=     -489.65374634  energy(sigma->0) =     -489.65374634
  in kB      -0.20301    -0.36960    -0.10470     0.01874    -0.02727    -0.06016
  external pressure =       -0.23 kB  Pullay stress =        0.00 kB
 VOLUME and BASIS-vectors are now :
 -----------------------------------------------------------------------------
  energy-cutoff  :      600.00
  volume of cell :      982.39
      direct lattice vectors                 reciprocal lattice vectors
     8.203688124  0.008520784 -0.004006287     0.121929314 -0.034413293 -0.005781489
     2.358900351  8.359507220 -0.010216332    -0.000139728  0.119624967 -0.031697693
     1.751043301  3.797610131 14.324207152     0.000034002  0.000075694  0.069787667
  length of vectors
     8.203693527  8.685958566 14.922161569     0.126824516  0.123753367  0.069787717

VASP's OUTCAR for polymorph S2, relaxed in r2SCAN+D3(BJ)
  FREE ENERGIE OF THE ION-ELECTRON SYSTEM (eV)
  ---------------------------------------------------
  free  energy   TOTEN  =      -501.68542599 eV
  energy  without entropy=     -501.68542599  energy(sigma->0) =     -501.68542599
 Edisp (eV)   -4.93196
  in kB      -0.38613    -0.49236     0.04178    -0.02125     0.07444    -0.17855
  external pressure =       -0.28 kB  Pullay stress =        0.00 kB
 VOLUME and BASIS-vectors are now :
 -----------------------------------------------------------------------------
  energy-cutoff  :      600.00
  volume of cell :      929.35
      direct lattice vectors                 reciprocal lattice vectors
     8.123728944  0.004734048  0.007539799     0.123110400 -0.034342628  0.006241409
     2.328362174  8.347713685  0.005900997    -0.000045014  0.119824734 -0.026734446
     0.158227423  3.058498016 13.708030117    -0.000067695 -0.000032692  0.072958017
  length of vectors
     8.123733822  8.666350385 14.045979344     0.127963049  0.122770923  0.072958056

VASP's OUTCAR for polymorph S2, relaxed in r2SCAN+D4
  FREE ENERGIE OF THE ION-ELECTRON SYSTEM (eV)
  ---------------------------------------------------
  free  energy   TOTEN  =      -500.68009814 eV
  energy  without entropy=     -500.68009814  energy(sigma->0) =     -500.68009814
  Edisp (eV):   -3.86625
  in kB       0.12073    -0.00168     0.49778    -0.02304     0.06137    -0.13464
  external pressure =        0.21 kB  Pullay stress =        0.00 kB
 VOLUME and BASIS-vectors are now :
 -----------------------------------------------------------------------------
  energy-cutoff  :      600.00
  volume of cell :      942.15
      direct lattice vectors                 reciprocal lattice vectors
     8.164128521  0.008258816  0.011656765     0.122512840 -0.034244445  0.006197990
     2.343541774  8.387452977  0.017702173    -0.000082458  0.119305258 -0.026776147
     0.167213364  3.090152689 13.768137300    -0.000103619 -0.000124402  0.072660646
  length of vectors
     8.164141020  8.708723722 14.111647979     0.127359700  0.122273110  0.072660826

VASP's OUTCAR for polymorph S2, relaxed in r2SCAN+rVV10
  FREE ENERGIE OF THE ION-ELECTRON SYSTEM (eV)
  ---------------------------------------------------
  free  energy   TOTEN  =      -489.75590497 eV
  energy  without entropy=     -489.75590497  energy(sigma->0) =     -489.75590497
  in kB      -0.37891    -0.54831     0.05789    -0.07144     0.05596    -0.10338
  external pressure =       -0.29 kB  Pullay stress =        0.00 kB
 VOLUME and BASIS-vectors are now :
 -----------------------------------------------------------------------------
  energy-cutoff  :      600.00
  volume of cell :      928.47
      direct lattice vectors                 reciprocal lattice vectors
     8.118854250  0.005052894  0.005250534     0.123187168 -0.034170245  0.006474335
     2.316911399  8.350673188 -0.010689635    -0.000057138  0.119732276 -0.026874099
     0.132871523  3.073404642 13.692669146    -0.000047281  0.000106576  0.073008317
  length of vectors
     8.118857520  8.666137282 14.033982303     0.128002348  0.122711199  0.073008410

VASP's OUTCAR for polymorph S1, relaxed in r2SCAN+D3(BJ)
  FREE ENERGIE OF THE ION-ELECTRON SYSTEM (eV)
  ---------------------------------------------------
  free  energy   TOTEN  =      -501.64188946 eV
  energy  without entropy=     -501.64188946  energy(sigma->0) =     -501.64188946
 Edisp (eV)   -4.82610
  in kB      -0.51288    -0.68996    -0.00517    -0.03421    -0.06569     0.01340
  external pressure =       -0.40 kB  Pullay stress =        0.00 kB
 VOLUME and BASIS-vectors are now :
 -----------------------------------------------------------------------------
  energy-cutoff  :      600.00
  volume of cell :      948.67
      direct lattice vectors                 reciprocal lattice vectors
     8.428495809  0.011819224 -0.000436998     0.118702024 -0.040332631  0.006427528
     2.852259463  8.393520551 -0.005632881    -0.000168925  0.119173507 -0.034891263
     0.608350518  3.928050075 13.413579846     0.000003796  0.000048732  0.074536871
  length of vectors
     8.428504107  8.864908516 13.990131952     0.125531688  0.124176300  0.074536887

VASP's OUTCAR for polymorph S1, relaxed in r2SCAN+D4
  FREE ENERGIE OF THE ION-ELECTRON SYSTEM (eV)
  ---------------------------------------------------
  free  energy   TOTEN  =      -500.66377287 eV
  energy  without entropy=     -500.66377287  energy(sigma->0) =     -500.66377287
  Edisp (eV):   -3.79145
  in kB      -0.51408    -0.70236    -0.06502    -0.02346    -0.08301     0.04697
  external pressure =       -0.43 kB  Pullay stress =        0.00 kB
 VOLUME and BASIS-vectors are now :
 -----------------------------------------------------------------------------
  energy-cutoff  :      600.00
  volume of cell :      961.20
      direct lattice vectors                 reciprocal lattice vectors
     8.460581458  0.008259248  0.006040439     0.118229857 -0.040133263  0.006312827
     2.859516773  8.423776212 -0.001051239    -0.000091116  0.118738202 -0.034730965
     0.619297111  3.946377698 13.490248815    -0.000052946  0.000027223  0.074122084
  length of vectors
     8.460587646  8.895889104 14.069265756     0.125015318  0.123713414  0.074122108

VASP's OUTCAR for polymorph S1, relaxed in r2SCAN+rVV10
  FREE ENERGIE OF THE ION-ELECTRON SYSTEM (eV)
  ---------------------------------------------------
  free  energy   TOTEN  =      -489.69671678 eV
  energy  without entropy=     -489.69671678  energy(sigma->0) =     -489.69671678
  in kB      -0.20361    -0.27509     0.22068    -0.05107    -0.01060    -0.11390
  external pressure =       -0.09 kB  Pullay stress =        0.00 kB
 VOLUME and BASIS-vectors are now :
 -----------------------------------------------------------------------------
  energy-cutoff  :      600.00
  volume of cell :      947.25
      direct lattice vectors                 reciprocal lattice vectors
     8.412744728  0.003655052 -0.019152406     0.118899028 -0.040034579  0.006309584
     2.831435636  8.403967471 -0.032593080    -0.000132206  0.118898741 -0.035381265
     0.631127006  3.984102104 13.386216842     0.000169794  0.000232218  0.074626586
  length of vectors
     8.412767323  8.868188052 13.980779385     0.125616708  0.124051449  0.074627140

VASP's OUTCAR for polymorph S3, relaxed in r2SCAN+D3(BJ)
  FREE ENERGIE OF THE ION-ELECTRON SYSTEM (eV)
  ---------------------------------------------------
  free  energy   TOTEN  =      -501.68070482 eV
  energy  without entropy=     -501.68070482  energy(sigma->0) =     -501.68070482
 Edisp (eV)   -4.90727
  in kB      -0.22168    -0.44130     0.01561    -0.01034     0.06918    -0.07425
  external pressure =       -0.22 kB  Pullay stress =        0.00 kB
 VOLUME and BASIS-vectors are now :
 -----------------------------------------------------------------------------
  energy-cutoff  :      600.00
  volume of cell :      933.81
      direct lattice vectors                 reciprocal lattice vectors
     8.173548251  0.011584834  0.011371354     0.122384226 -0.033874751  0.006952481
     2.313191628  8.358592757  0.006771438    -0.000132914  0.119695539 -0.026406519
     0.058207109  3.016954819 13.674967798    -0.000101702 -0.000031101  0.073133609
  length of vectors
     8.173564371  8.672772005 14.003933331     0.127175998  0.122573831  0.073133687

VASP's OUTCAR for polymorph S3, relaxed in r2SCAN+D4
  FREE ENERGIE OF THE ION-ELECTRON SYSTEM (eV)
  ---------------------------------------------------
  free  energy   TOTEN  =      -500.68232830 eV
  energy  without entropy=     -500.68232830  energy(sigma->0) =     -500.68232830
  Edisp (eV):   -3.84242
  in kB      -0.40441    -0.57960    -0.09059    -0.02208     0.01481    -0.03511
  external pressure =       -0.36 kB  Pullay stress =        0.00 kB
 VOLUME and BASIS-vectors are now :
 -----------------------------------------------------------------------------
  energy-cutoff  :      600.00
  volume of cell :      948.21
      direct lattice vectors                 reciprocal lattice vectors
     8.220352302  0.012552636  0.015935689     0.121687442 -0.033731072  0.006888094
     2.327360380  8.399569168  0.016831960    -0.000130744  0.119142867 -0.026405696
     0.066398358  3.045966680 13.743115087    -0.000140941 -0.000106808  0.072788061
  length of vectors
     8.220377332  8.716057128 14.076772857     0.126463689  0.122034014  0.072788275

VASP's OUTCAR for polymorph S3, relaxed in r2SCAN+rVV10
  FREE ENERGIE OF THE ION-ELECTRON SYSTEM (eV)
  ---------------------------------------------------
  free  energy   TOTEN  =      -489.74923134 eV
  energy  without entropy=     -489.74923134  energy(sigma->0) =     -489.74923134
  in kB      -0.09882    -0.37096     0.23464    -0.04749     0.04012    -0.09471
  external pressure =       -0.08 kB  Pullay stress =        0.00 kB
 VOLUME and BASIS-vectors are now :
 -----------------------------------------------------------------------------
  energy-cutoff  :      600.00
  volume of cell :      932.43
      direct lattice vectors                 reciprocal lattice vectors
     8.166343742  0.003872900  0.005417148     0.122464994 -0.033624289  0.007196072
     2.295340319  8.360373999  0.001777950    -0.000039235  0.119628256 -0.026380186
     0.024393710  3.012095550 13.659144869    -0.000048564 -0.000002236  0.073211605
  length of vectors
     8.166346457  8.669743003 13.987335458     0.127200830  0.122502389  0.073211621

VASP's OUTCAR for polymorph S6, relaxed in r2SCAN+D3(BJ)
  FREE ENERGIE OF THE ION-ELECTRON SYSTEM (eV)
  ---------------------------------------------------
  free  energy   TOTEN  =      -501.63217669 eV
  energy  without entropy=     -501.63217669  energy(sigma->0) =     -501.63217669
 Edisp (eV)   -4.89322
  in kB      -0.37168    -0.29895    -0.17961     0.10186    -0.00418    -0.08297
  external pressure =       -0.28 kB  Pullay stress =        0.00 kB
 VOLUME and BASIS-vectors are now :
 -----------------------------------------------------------------------------
  energy-cutoff  :      600.00
  volume of cell :      937.01
      direct lattice vectors                 reciprocal lattice vectors
     8.617921727  0.003549955  0.004698319     0.116053797 -0.043981766  0.002893669
     3.136185820  8.275109517 -0.004264279    -0.000029405  0.120836212 -0.037365162
     1.212231758  4.063133588 13.138923834    -0.000041509  0.000054945  0.076096572
  length of vectors
     8.617923739  8.849469882 13.806153697     0.124142067  0.126481407  0.076096604

VASP's OUTCAR for polymorph S6, relaxed in r2SCAN+D4
  FREE ENERGIE OF THE ION-ELECTRON SYSTEM (eV)
  ---------------------------------------------------
  free  energy   TOTEN  =      -500.63733661 eV
  energy  without entropy=     -500.63733661  energy(sigma->0) =     -500.63733661
  Edisp (eV):   -3.83569
  in kB      -0.54165    -0.41503    -0.32390     0.08871    -0.00969    -0.06139
  external pressure =       -0.43 kB  Pullay stress =        0.00 kB
 VOLUME and BASIS-vectors are now :
 -----------------------------------------------------------------------------
  energy-cutoff  :      600.00
  volume of cell :      950.55
      direct lattice vectors                 reciprocal lattice vectors
     8.646736558  0.001450189  0.012926485     0.115653674 -0.043770608  0.002833200
     3.144645281  8.309752502  0.011697972     0.000035575  0.120379576 -0.037301671
     1.227780749  4.100825892 13.235314954    -0.000112986 -0.000063648  0.075585638
  length of vectors
     8.646746342  8.884870142 13.910347965     0.123691817  0.126026419  0.075585750

VASP's OUTCAR for polymorph S6, relaxed in r2SCAN+rVV10
  FREE ENERGIE OF THE ION-ELECTRON SYSTEM (eV)
  ---------------------------------------------------
  free  energy   TOTEN  =      -489.68566319 eV
  energy  without entropy=     -489.68566319  energy(sigma->0) =     -489.68566319
  in kB      -0.32799    -0.24901    -0.19835     0.08863    -0.11184    -0.08024
  external pressure =       -0.26 kB  Pullay stress =        0.00 kB
 VOLUME and BASIS-vectors are now :
 -----------------------------------------------------------------------------
  energy-cutoff  :      600.00
  volume of cell :      936.19
      direct lattice vectors                 reciprocal lattice vectors
     8.623130925  0.008737102 -0.017956811     0.116017568 -0.043795848  0.002897386
     3.126230331  8.279311958 -0.033875893    -0.000201258  0.120703834 -0.037917424
     1.227253057  4.117840453 13.101948503     0.000158487  0.000252063  0.076230458
  length of vectors
     8.623154048  8.849941817 13.788539250     0.124042522  0.126519512  0.076231040

VASP's OUTCAR for polymorph S5, relaxed in r2SCAN+D3(BJ)
  FREE ENERGIE OF THE ION-ELECTRON SYSTEM (eV)
  ---------------------------------------------------
  free  energy   TOTEN  =      -501.63046219 eV
  energy  without entropy=     -501.63046219  energy(sigma->0) =     -501.63046219
 Edisp (eV)   -4.96711
  in kB      -0.39373    -0.58691    -0.17726    -0.11222    -0.03976     0.00720
  external pressure =       -0.39 kB  Pullay stress =        0.00 kB
 VOLUME and BASIS-vectors are now :
 -----------------------------------------------------------------------------
  energy-cutoff  :      600.00
  volume of cell :      923.89
      direct lattice vectors                 reciprocal lattice vectors
     8.085811736  0.002174687  0.003569605     0.123680253 -0.034926515  0.005803652
     2.330373938  8.253591626  0.008262832    -0.000020491  0.121192609 -0.027418534
     0.234922156  3.132933493 13.847697527    -0.000031870 -0.000063312  0.072229036
  length of vectors
     8.085812816  8.576274581 14.199619272     0.128648159  0.124255483  0.072229070

VASP's OUTCAR for polymorph S5, relaxed in r2SCAN+D4
  FREE ENERGIE OF THE ION-ELECTRON SYSTEM (eV)
  ---------------------------------------------------
  free  energy   TOTEN  =      -500.61473912 eV
  energy  without entropy=     -500.61473912  energy(sigma->0) =     -500.61473912
  Edisp (eV):   -3.89015
  in kB       0.46990     0.15705     0.55385    -0.01588     0.00317    -0.24234
  external pressure =        0.39 kB  Pullay stress =        0.00 kB
 VOLUME and BASIS-vectors are now :
 -----------------------------------------------------------------------------
  energy-cutoff  :      600.00
  volume of cell :      936.84
      direct lattice vectors                 reciprocal lattice vectors
     8.117454808  0.011542248  0.025285733     0.123223808 -0.034919891  0.005511399
     2.349061963  8.294135239  0.030833398    -0.000085935  0.120693711 -0.027505765
     0.276656923  3.174865577 13.930262802    -0.000223481 -0.000203759  0.071837032
  length of vectors
     8.117502397  8.620424709 14.290155081     0.128194700  0.123788313  0.071837669

VASP's OUTCAR for polymorph S5, relaxed in r2SCAN+rVV10
  FREE ENERGIE OF THE ION-ELECTRON SYSTEM (eV)
  ---------------------------------------------------
  free  energy   TOTEN  =      -489.70191619 eV
  energy  without entropy=     -489.70191619  energy(sigma->0) =     -489.70191619
  in kB       0.05237    -0.33020    -0.08383    -0.13845    -0.05448     0.02239
  external pressure =       -0.12 kB  Pullay stress =        0.00 kB
 VOLUME and BASIS-vectors are now :
 -----------------------------------------------------------------------------
  energy-cutoff  :      600.00
  volume of cell :      922.36
      direct lattice vectors                 reciprocal lattice vectors
     8.074089644  0.021193672  0.007820916     0.123937881 -0.034551836  0.005973420
     2.303113401  8.260734857 -0.003253969    -0.000291396  0.121125052 -0.027404778
     0.206012343  3.131165551 13.837096612    -0.000070120  0.000048013  0.072259675
  length of vectors
     8.074121248  8.575784646 14.188441826     0.128802599  0.124186896  0.072259725

VASP's OUTCAR for polymorph S8, relaxed in r2SCAN+D3(BJ)
  FREE ENERGIE OF THE ION-ELECTRON SYSTEM (eV)
  ---------------------------------------------------
  free  energy   TOTEN  =      -501.56376026 eV
  energy  without entropy=     -501.56376026  energy(sigma->0) =     -501.56376026
 Edisp (eV)   -4.76826
  in kB      -0.33495    -0.47301    -0.05957     0.07491     0.01369     0.01015
  external pressure =       -0.29 kB  Pullay stress =        0.00 kB
 VOLUME and BASIS-vectors are now :
 -----------------------------------------------------------------------------
  energy-cutoff  :      600.00
  volume of cell :      960.57
      direct lattice vectors                 reciprocal lattice vectors
     8.289982290 -0.012289071  0.009861999     0.120667957  0.034606996  0.009132229
    -2.430173500  8.472840912  0.002682361     0.000139074  0.118054495  0.030202773
    -0.031577380 -3.499593442 13.679112631    -0.000087023 -0.000048100  0.073091651
  length of vectors
     8.289997265  8.814464451 14.119712240     0.125864203  0.121856845  0.073091718

VASP's OUTCAR for polymorph S8, relaxed in r2SCAN+D4
  FREE ENERGIE OF THE ION-ELECTRON SYSTEM (eV)
  ---------------------------------------------------
  free  energy   TOTEN  =      -500.60070623 eV
  energy  without entropy=     -500.60070623  energy(sigma->0) =     -500.60070623
  Edisp (eV):   -3.74936
  in kB       0.35561     0.28231     0.55776    -0.01135     0.01765    -0.07852
  external pressure =        0.40 kB  Pullay stress =        0.00 kB
 VOLUME and BASIS-vectors are now :
 -----------------------------------------------------------------------------
  energy-cutoff  :      600.00
  volume of cell :      972.72
      direct lattice vectors                 reciprocal lattice vectors
     8.339984177 -0.014774606  0.028247532     0.119935697  0.034542700  0.008798638
    -2.447299095  8.495813329  0.005704661     0.000107036  0.117715744  0.029968138
    -0.000542623 -3.495292040 13.729613787    -0.000246802 -0.000119980  0.072804706
  length of vectors
     8.340045101  8.841275334 14.167546065     0.125120684  0.121470561  0.072805224

VASP's OUTCAR for polymorph S8, relaxed in r2SCAN+rVV10
  FREE ENERGIE OF THE ION-ELECTRON SYSTEM (eV)
  ---------------------------------------------------
  free  energy   TOTEN  =      -489.61497473 eV
  energy  without entropy=     -489.61497473  energy(sigma->0) =     -489.61497473
  in kB      -0.24442    -0.28808    -0.08412     0.00663    -0.09371    -0.08027
  external pressure =       -0.21 kB  Pullay stress =        0.00 kB
 VOLUME and BASIS-vectors are now :
 -----------------------------------------------------------------------------
  energy-cutoff  :      600.00
  volume of cell :      959.05
      direct lattice vectors                 reciprocal lattice vectors
     8.284660573 -0.001818013 -0.025084362     0.120724948 -0.034389049  0.009078663
     2.417811365  8.477671573 -0.038671988    -0.000067329  0.117835725 -0.030777254
    -0.010923925  3.562830592 13.640900582     0.000221811  0.000270826  0.073238384
  length of vectors
     8.284698748  8.815793930 14.098512327     0.125855241  0.121788759  0.073239221

VASP's OUTCAR for polymorph S7, relaxed in r2SCAN+D3(BJ)
  FREE ENERGIE OF THE ION-ELECTRON SYSTEM (eV)
  ---------------------------------------------------
  free  energy   TOTEN  =      -501.58830801 eV
  energy  without entropy=     -501.58830801  energy(sigma->0) =     -501.58830801
 Edisp (eV)   -4.95975
  in kB      -0.24330    -0.40174    -0.09899    -0.06808     0.02446    -0.09656
  external pressure =       -0.25 kB  Pullay stress =        0.00 kB
 VOLUME and BASIS-vectors are now :
 -----------------------------------------------------------------------------
  energy-cutoff  :      600.00
  volume of cell :      925.30
      direct lattice vectors                 reciprocal lattice vectors
     8.072035758  0.005032942  0.009335371     0.123899555 -0.034700390  0.005678264
     2.315908137  8.270271901  0.007338476    -0.000043596  0.120951629 -0.027512308
     0.247881977  3.153912687 13.865069684    -0.000083399 -0.000040653  0.072134429
  length of vectors
     8.072042725  8.588415551 14.221419340     0.128792311  0.124041226  0.072134489

VASP's OUTCAR for polymorph S7, relaxed in r2SCAN+D4
  FREE ENERGIE OF THE ION-ELECTRON SYSTEM (eV)
  ---------------------------------------------------
  free  energy   TOTEN  =      -500.57490348 eV
  energy  without entropy=     -500.57490348  energy(sigma->0) =     -500.57490348
  Edisp (eV):   -3.87642
  in kB      -0.62721    -0.53529    -0.34005    -0.12960     0.06761    -0.03515
  external pressure =       -0.50 kB  Pullay stress =        0.00 kB
 VOLUME and BASIS-vectors are now :
 -----------------------------------------------------------------------------
  energy-cutoff  :      600.00
  volume of cell :      940.31
      direct lattice vectors                 reciprocal lattice vectors
     8.114412548  0.012819621  0.020059577     0.123278520 -0.034657716  0.005559762
     2.336021123  8.313925695  0.028858372    -0.000121958  0.120410253 -0.027617593
     0.270536976  3.200794761 13.953986300    -0.000176967 -0.000199199  0.071713233
  length of vectors
     8.114447469  8.635924267 14.318938893     0.128178242  0.123536939  0.071713728

VASP's OUTCAR for polymorph S7, relaxed in r2SCAN+rVV10
  FREE ENERGIE OF THE ION-ELECTRON SYSTEM (eV)
  ---------------------------------------------------
  free  energy   TOTEN  =      -489.66059134 eV
  energy  without entropy=     -489.66059134  energy(sigma->0) =     -489.66059134
  in kB      -0.19959    -0.39071    -0.06850    -0.09364     0.00830    -0.11664
  external pressure =       -0.22 kB  Pullay stress =        0.00 kB
 VOLUME and BASIS-vectors are now :
 -----------------------------------------------------------------------------
  energy-cutoff  :      600.00
  volume of cell :      924.49
      direct lattice vectors                 reciprocal lattice vectors
     8.068759406  0.021028645  0.010156992     0.124016590 -0.034281847  0.005993675
     2.288264494  8.277130871 -0.004575699    -0.000280317  0.120877063 -0.027574417
     0.204131055  3.159908908 13.849913170    -0.000091042  0.000065076  0.072189113
  length of vectors
     8.068793201  8.587611471 14.207279423     0.128807157  0.123982625  0.072189200

VASP's OUTCAR for polymorph S22, relaxed in r2SCAN+D3(BJ)
  FREE ENERGIE OF THE ION-ELECTRON SYSTEM (eV)
  ---------------------------------------------------
  free  energy   TOTEN  =      -501.46130589 eV
  energy  without entropy=     -501.46130589  energy(sigma->0) =     -501.46130589
 Edisp (eV)   -4.65229
  in kB      -0.43705    -0.38071    -0.10841    -0.04491    -0.07776     0.10069
  external pressure =       -0.31 kB  Pullay stress =        0.00 kB
 VOLUME and BASIS-vectors are now :
 -----------------------------------------------------------------------------
  energy-cutoff  :      600.00
  volume of cell :      986.03
      direct lattice vectors                 reciprocal lattice vectors
     8.180891611 -0.005733380  0.003625590     0.122214531 -0.032664846 -0.003064709
     2.259125966  8.452695449 -0.002602011     0.000098022  0.118268746 -0.034153917
     1.457440223  4.115489223 14.255366641    -0.000031065  0.000029895  0.070143565
  length of vectors
     8.180894424  8.749383822 14.908952398     0.126541599  0.123101567  0.070143579

VASP's OUTCAR for polymorph S22, relaxed in r2SCAN+D4
  FREE ENERGIE OF THE ION-ELECTRON SYSTEM (eV)
  ---------------------------------------------------
  free  energy   TOTEN  =      -500.52624830 eV
  energy  without entropy=     -500.52624830  energy(sigma->0) =     -500.52624830
  Edisp (eV):   -3.65244
  in kB      -0.58347    -0.57840    -0.21761    -0.03272    -0.11421     0.08206
  external pressure =       -0.46 kB  Pullay stress =        0.00 kB
 VOLUME and BASIS-vectors are now :
 -----------------------------------------------------------------------------
  energy-cutoff  :      600.00
  volume of cell :     1001.84
      direct lattice vectors                 reciprocal lattice vectors
     8.213198588 -0.007049057 -0.004638285     0.121725688 -0.032510410 -0.002928761
     2.266711344  8.487716693 -0.007562632     0.000081956  0.117765267 -0.033852132
     1.448107008  4.127999718 14.364048444     0.000039350  0.000051505  0.069599487
  length of vectors
     8.213202923  8.785179120 15.015434835     0.126026376  0.122534206  0.069599517
